# Excerpts of the magnetic runs: Cs3ReS3F (part 1 of 2)

The nominal charges in Cs3ReS3F are Cs +1, Re +4, S -2 and F -1.

Starting structure, polymorph S1, as r²SCAN+rVV10 relaxed it
atoms  volume (Å³ an atom)
32     31.022

Our DFT code, linear response in r²SCAN+U, polymorph S1, in a first state, with U in = Re 4.0 eV, cell repeated 1×1×1
Crystal: 32 atoms, lattice volume = 992.709 Å³
Re (atom 28 and its equivalents): n₀ = 5.7636, χ₀ = -0.8018 eV⁻¹, χ = -0.2282 eV⁻¹, U = 3.088 eV
Re (atom 29 and its equivalents): n₀ = 5.7636, χ₀ = -0.8018 eV⁻¹, χ = -0.2284 eV⁻¹, U = 3.084 eV

Our DFT code, linear response in r²SCAN+U, polymorph S1, in the lowest state of the search below, with U in = Re 3.09 eV, cell repeated 1×1×1
Crystal: 32 atoms, lattice volume = 992.709 Å³
Re (atom 28 and its equivalents): n₀ = 5.7536, χ₀ = -0.8064 eV⁻¹, χ = -0.2286 eV⁻¹, U = 3.082 eV
Re (atom 29 and its equivalents): n₀ = 5.7536, χ₀ = -0.8064 eV⁻¹, χ = -0.2286 eV⁻¹, U = 3.082 eV

U by element, polymorph S1. The U used comes from the state before the last search, as the mean over that element's sites, and the last column is how far it moves when recalculated in that search's lowest state
element  U used (eV)  from             change (eV)
Re       3.09         linear response  -0.01

Occupation-matrix control in r²SCAN+U, polymorph S1, Re with 3 electrons: 12 of 12 starts converged, and the lowest 12 end within 1 meV an ion of each other
above lowest (eV an ion)  gap (eV)  moments (μB)
0.0000                    1.66      Re |m| 0.00 to 0.00

Our DFT code, U-ramping in r²SCAN+U, polymorph S1 (some columns)
ramp step   1: up U = 0.0000 eV  F+E_penalty+E_count = -125899.40367368 eV  (n_scf = 20, accepted)
ramp step   2: up U = 0.2500 eV  F+E_penalty+E_count = -125898.20003892 eV  (n_scf = 9, accepted)
ramp step   3: up U = 0.5000 eV  F+E_penalty+E_count = -125896.99706013 eV  (n_scf = 9, accepted)
ramp step   4: up U = 1.0000 eV  F+E_penalty+E_count = -125894.59315304 eV  (n_scf = 10, accepted)
ramp step   5: up U = 1.5000 eV  F+E_penalty+E_count = -125892.19212907 eV  (n_scf = 10, accepted)
ramp step   6: up U = 2.2500 eV  F+E_penalty+E_count = -125888.59643624 eV  (n_scf = 10, accepted)
ramp step   7: up U = 3.0000 eV  F+E_penalty+E_count = -125885.00844879 eV  (n_scf = 10, accepted)
ramp step   8: up U = 3.0900 eV  F+E_penalty+E_count = -125884.57845012 eV  (n_scf = 8, accepted)

The routes to the ground state at that U, polymorph S1. Each is named for its start, which the run is free to leave. The fillings tried have the nominal charge's count of electrons, or one within an electron of it. Where none of them beat the state that the search began with, an element's lowest filling is that state's
route                          E (eV)         gap (eV)  moments (μB)
lowest of all                  -125884.59223  1.652     Re +0.33,-0.33,-0.33,+0.33
each element's lowest filling  -125884.57844  1.66      Re +0.00,-0.00,-0.00,+0.00
Our code's search              -125884.59223  1.652     Re +0.33,-0.33,-0.33,+0.33
U-ramping                      -125884.57845  1.659     Re +0.00,-0.00,-0.00,+0.00

The state that goes on, after relaxation of the cell and atoms in r²SCAN+U+D4, polymorph S1
state      atoms  volume (Å³ an atom)  space group  E (eV)         gap (eV)  moments (μB)
filling 1  32     31.696               Cmc2_1       -125886.66634  1.672     Re +0.00,-0.00,-0.00,+0.00
The search's lowest state had opposed moments, which were turned parallel for this relaxation. The state that goes on has next to none, so it may lie above one that keeps them.

The lowest order after its own relaxation in r²SCAN+U+D4, polymorph S1
state         atoms  volume (Å³ an atom)  space group  E (eV)         gap (eV)  moments (μB)
lowest order  32     31.696               Cmc2_1       -125886.66634  1.672     Re +0.00,-0.00,-0.00,+0.00

Our DFT code, high-frequency dielectric tensor by linear response in HSE06, polymorph S1, and the hybrid's share of exact exchange
  3.592    0.001   -0.000
  0.001    3.494   -0.000
 -0.000   -0.000    3.378
3 / trace = 3 / 10.464 = 0.287
Our DFT code warned that the k-mesh looks too coarse for this response.

On the structure relaxed in r2SCAN+EpsX+D4, polymorph S1 (32 atoms, Cmc2_1, 31.227 Å³ an atom). The gaps are between the points of a coarse k-mesh, and so are upper limits
method and order              E (eV)         gap (eV)  net moment (μB)  moments (μB)
r2SCAN+EpsX+D4, lowest order  -125880.98782  3.188     0.0              Re +0.00,-0.00,-0.00,+0.00
HSE06+D4, lowest order        -125685.29509  2.141     0.0              Re +0.00,-0.00,-0.00,+0.00

Our DFT code, polymorph S1: the final runs once more, on the same structure and k-mesh, started with large moments
method          seeded Σ|m| (μB)  largest site moment (μB)  net moment (μB)  gap (eV)  E (eV)        above the earlier run (meV a cell)
r2SCAN+EpsX+D4  12.0              0.00                      0.00             3.188     -125880.9878  0
HSE06+D4        12.0              0.00                      0.00             2.141     -125685.2951  0

Starting structure, polymorph S9, as r²SCAN+rVV10 relaxed it
atoms  volume (Å³ an atom)
16     31.225

Our DFT code, linear response in r²SCAN+U, polymorph S9, in a first state, with U in = Re 4.0 eV, cell repeated 1×1×1
Crystal: 16 atoms, lattice volume = 499.594 Å³
Re (atom 14 and its equivalents): n₀ = 5.7612, χ₀ = -0.7969 eV⁻¹, χ = -0.2286 eV⁻¹, U = 3.065 eV
Re (atom 15 and its equivalents): n₀ = 5.7500, χ₀ = -0.8034 eV⁻¹, χ = -0.2282 eV⁻¹, U = 3.083 eV

Our DFT code, linear response in r²SCAN+U, polymorph S9, in the lowest state of the search below, with U in = Re 3.07 eV, cell repeated 1×1×1
Crystal: 16 atoms, lattice volume = 499.594 Å³
Re (atom 14 and its equivalents): n₀ = 5.7508, χ₀ = -0.8018 eV⁻¹, χ = -0.2290 eV⁻¹, U = 3.059 eV
Re (atom 15 and its equivalents): n₀ = 5.7403, χ₀ = -0.8075 eV⁻¹, χ = -0.2286 eV⁻¹, U = 3.078 eV

U by element, polymorph S9. The U used comes from the state before the last search, as the mean over that element's sites, and the last column is how far it moves when recalculated in that search's lowest state
element  U used (eV)  from             change (eV)
Re       3.07         linear response  0.0

Occupation-matrix control in r²SCAN+U, polymorph S9, Re with 3 electrons: 12 of 12 starts converged, and the lowest 12 end within 1 meV an ion of each other
above lowest (eV an ion)  gap (eV)  moments (μB)
0.0000                    1.71      Re -0.00,+0.00

Our DFT code, U-ramping in r²SCAN+U, polymorph S9 (some columns)
ramp step   1: up U = 0.0000 eV  F+E_penalty+E_count = -62949.66109152 eV  (n_scf = 20, accepted)
ramp step   2: up U = 0.2500 eV  F+E_penalty+E_count = -62949.05877862 eV  (n_scf = 9, accepted)
ramp step   3: up U = 0.5000 eV  F+E_penalty+E_count = -62948.45678479 eV  (n_scf = 9, accepted)
ramp step   4: up U = 1.0000 eV  F+E_penalty+E_count = -62947.25379439 eV  (n_scf = 10, accepted)
ramp step   5: up U = 1.5000 eV  F+E_penalty+E_count = -62946.05220598 eV  (n_scf = 10, accepted)
ramp step   6: up U = 2.2500 eV  F+E_penalty+E_count = -62944.25266433 eV  (n_scf = 11, accepted)
ramp step   7: up U = 3.0000 eV  F+E_penalty+E_count = -62942.45686889 eV  (n_scf = 10, accepted)
ramp step   8: up U = 3.0700 eV  F+E_penalty+E_count = -62942.28946777 eV  (n_scf = 7, accepted)

The routes to the ground state at that U, polymorph S9. Each is named for its start, which the run is free to leave. The fillings tried have the nominal charge's count of electrons, or one within an electron of it. Where none of them beat the state that the search began with, an element's lowest filling is that state's
route                          E (eV)        gap (eV)  moments (μB)
lowest of all                  -62942.29571  1.669     Re +0.33,-0.32
each element's lowest filling  -62942.28946  1.708     Re -0.00,+0.00
Our code's search              -62942.29571  1.669     Re +0.33,-0.32
U-ramping                      -62942.28947  1.709     Re -0.00,+0.00

The state that goes on, after relaxation of the cell and atoms in r²SCAN+U+D4, polymorph S9
state      atoms  volume (Å³ an atom)  space group  E (eV)        gap (eV)  moments (μB)
filling 1  16     31.966               Cm           -62943.33006  1.728     Re +0.00,-0.00
The search's lowest state had opposed moments, which were turned parallel for this relaxation. The state that goes on has next to none, so it may lie above one that keeps them.

The lowest order after its own relaxation in r²SCAN+U+D4, polymorph S9
state         atoms  volume (Å³ an atom)  space group  E (eV)        gap (eV)  moments (μB)
lowest order  16     31.966               Cm           -62943.33006  1.728     Re +0.00,-0.00

Our DFT code, high-frequency dielectric tensor by linear response in HSE06, polymorph S9, and the hybrid's share of exact exchange
  3.582   -0.055   -0.043
 -0.055    3.517    0.002
 -0.043    0.002    3.516
3 / trace = 3 / 10.615 = 0.283
Our DFT code warned that the k-mesh looks too coarse for this response.

On the structure relaxed in r2SCAN+EpsX+D4, polymorph S9 (16 atoms, Cm, 31.525 Å³ an atom). The gaps are between the points of a coarse k-mesh, and so are upper limits
method and order              E (eV)        gap (eV)  net moment (μB)  moments (μB)
r2SCAN+EpsX+D4, lowest order  -62940.58321  3.232     0.0              Re +0.00,-0.00
HSE06+D4, lowest order        -62842.66463  2.196     0.0              Re +0.00,-0.00

Our DFT code, polymorph S9: the final runs once more, on the same structure and k-mesh, started with large moments
method          seeded Σ|m| (μB)  largest site moment (μB)  net moment (μB)  gap (eV)  E (eV)       above the earlier run (meV a cell)
r2SCAN+EpsX+D4  6.0               0.00                      0.00             3.232     -62940.5832  0
HSE06+D4        6.0               0.00                      0.00             2.196     -62842.6646  0

Starting structure, polymorph S117, as r²SCAN+rVV10 relaxed it
atoms  volume (Å³ an atom)
16     31.467

Our DFT code, linear response in r²SCAN+U, polymorph S117, in a first state, with U in = Re 4.0 eV, cell repeated 1×1×1
Crystal: 16 atoms, lattice volume = 503.471 Å³
Re (atom 14 and its equivalents): n₀ = 5.7036, χ₀ = -0.8287 eV⁻¹, χ = -0.2311 eV⁻¹, U = 3.031 eV

Our DFT code, linear response in r²SCAN+U, polymorph S117, in the lowest state of the search below, with U in = Re 3.03 eV, cell repeated 1×1×1
Crystal: 16 atoms, lattice volume = 503.471 Å³
Re (atom 14 and its equivalents): n₀ = 5.6941, χ₀ = -0.8331 eV⁻¹, χ = -0.2315 eV⁻¹, U = 3.024 eV

U by element, polymorph S117. The U used comes from the state before the last search, as the mean over that element's sites, and the last column is how far it moves when recalculated in that search's lowest state
element  U used (eV)  from             change (eV)
Re       3.03         linear response  -0.01

Occupation-matrix control in r²SCAN+U, polymorph S117, Re with 2 electrons: 12 of 12 starts converged, and the lowest 12 end within 1 meV an ion of each other. Heights are counted from the state that the search began with, which lies below them all
above lowest (eV an ion)  gap (eV)  moments (μB)
0.0413                    1.15      Re +0.00,-0.00

Our DFT code, U-ramping in r²SCAN+U, polymorph S117 (some columns)
ramp step   1: up U = 0.0000 eV  F+E_penalty+E_count = -62949.49748758 eV  (n_scf = 18, accepted)
ramp step   2: up U = 0.2500 eV  F+E_penalty+E_count = -62948.89236939 eV  (n_scf = 8, accepted)
ramp step   3: up U = 0.5000 eV  F+E_penalty+E_count = -62948.28751947 eV  (n_scf = 8, accepted)
ramp step   4: up U = 1.0000 eV  F+E_penalty+E_count = -62947.07865726 eV  (n_scf = 9, accepted)
ramp step   5: up U = 1.5000 eV  F+E_penalty+E_count = -62945.87097117 eV  (n_scf = 9, accepted)
ramp step   6: up U = 2.2500 eV  F+E_penalty+E_count = -62944.06182127 eV  (n_scf = 10, accepted)
ramp step   7: up U = 3.0000 eV  F+E_penalty+E_count = -62942.25580360 eV  (n_scf = 10, accepted)
ramp step   8: up U = 3.0300 eV  F+E_penalty+E_count = -62942.18363305 eV  (n_scf = 6, accepted)

The routes to the ground state at that U, polymorph S117. Each is named for its start, which the run is free to leave. The fillings tried have the nominal charge's count of electrons, or one within an electron of it. Where none of them beat the state that the search began with, an element's lowest filling is that state's
route                          E (eV)        gap (eV)  moments (μB)
lowest of all                  -62942.2662   1.321     Re +0.59,-0.59
each element's lowest filling  -62942.18363  1.15      Re +0.00,+0.00
Our code's search              -62942.2662   1.321     Re +0.59,-0.59
U-ramping                      -62942.18363  1.15      Re +0.00,+0.00

The state that goes on, after relaxation of the cell and atoms in r²SCAN+U+D4, polymorph S117
state      atoms  volume (Å³ an atom)  space group  E (eV)        gap (eV)  moments (μB)
filling 1  16     32.287               C2           -62943.21097  1.163     Re +0.00,-0.00
The search's lowest state had opposed moments, which were turned parallel for this relaxation. The state that goes on has next to none, so it may lie above one that keeps them.

The lowest order after its own relaxation in r²SCAN+U+D4, polymorph S117
state         atoms  volume (Å³ an atom)  space group  E (eV)        gap (eV)  moments (μB)
lowest order  16     32.287               C2           -62943.21097  1.163     Re +0.00,-0.00

Our DFT code, high-frequency dielectric tensor by linear response in HSE06, polymorph S117, and the hybrid's share of exact exchange
  3.499    0.000   -0.073
  0.000    3.475   -0.000
 -0.073   -0.000    3.602
3 / trace = 3 / 10.576 = 0.284
Our DFT code warned that the k-mesh looks too coarse for this response.

On the structure relaxed in r2SCAN+EpsX+D4, polymorph S117 (16 atoms, C2, 31.87 Å³ an atom). The gaps are between the points of a coarse k-mesh, and so are upper limits
method and order              E (eV)        gap (eV)  net moment (μB)  moments (μB)
r2SCAN+EpsX+D4, lowest order  -62940.34546  2.748     0.0              Re +0.00,-0.00
HSE06+D4, lowest order        -62842.39545  1.754     0.0              Re +0.00,-0.00

Our DFT code, polymorph S117: the final runs once more, on the same structure and k-mesh, started with large moments
method          seeded Σ|m| (μB)  largest site moment (μB)  net moment (μB)  gap (eV)  E (eV)       above the earlier run (meV a cell)
r2SCAN+EpsX+D4  5.7               0.00                      0.00             2.748     -62940.3455  0
HSE06+D4        5.7               0.00                      0.00             1.754     -62842.3955  0

Starting structure, polymorph S16, as r²SCAN+rVV10 relaxed it
atoms  volume (Å³ an atom)
32     32.777

Our DFT code, linear response in r²SCAN+U, polymorph S16, in a first state, with U in = Re 4.0 eV, cell repeated 1×1×1
Crystal: 32 atoms, lattice volume = 1048.849 Å³
Re (atom 28 and its equivalents): n₀ = 5.7600, χ₀ = -0.8065 eV⁻¹, χ = -0.2280 eV⁻¹, U = 3.087 eV
Re (atom 29 and its equivalents): n₀ = 5.7600, χ₀ = -0.8065 eV⁻¹, χ = -0.2280 eV⁻¹, U = 3.087 eV
Re (atom 30 and its equivalents): n₀ = 5.7600, χ₀ = -0.8065 eV⁻¹, χ = -0.2280 eV⁻¹, U = 3.087 eV
Re (atom 31 and its equivalents): n₀ = 5.7600, χ₀ = -0.8065 eV⁻¹, χ = -0.2280 eV⁻¹, U = 3.087 eV

Our DFT code, linear response in r²SCAN+U, polymorph S16, in the lowest state of the search below, with U in = Re 3.09 eV, cell repeated 1×1×1
Crystal: 32 atoms, lattice volume = 1048.849 Å³
Re (atom 28 and its equivalents): n₀ = 5.7502, χ₀ = -0.8110 eV⁻¹, χ = -0.2283 eV⁻¹, U = 3.082 eV

U by element, polymorph S16. The U used comes from the state before the last search, as the mean over that element's sites, and the last column is how far it moves when recalculated in that search's lowest state
element  U used (eV)  from             change (eV)
Re       3.09         linear response  -0.01

Occupation-matrix control in r²SCAN+U, polymorph S16, Re with 3 electrons: 12 of 12 starts converged, and the lowest 12 end within 1 meV an ion of each other
above lowest (eV an ion)  gap (eV)  moments (μB)
0.0000                    1.72      Re |m| 0.00 to 0.00

Our DFT code, U-ramping in r²SCAN+U, polymorph S16 (some columns)
ramp step   1: up U = 0.0000 eV  F+E_penalty+E_count = -125899.37256387 eV  (n_scf = 18, accepted)
ramp step   2: up U = 0.2500 eV  F+E_penalty+E_count = -125898.16874685 eV  (n_scf = 9, accepted)
ramp step   3: up U = 0.5000 eV  F+E_penalty+E_count = -125896.96558011 eV  (n_scf = 9, accepted)
ramp step   4: up U = 1.0000 eV  F+E_penalty+E_count = -125894.56127876 eV  (n_scf = 10, accepted)
ramp step   5: up U = 1.5000 eV  F+E_penalty+E_count = -125892.15983369 eV  (n_scf = 10, accepted)
ramp step   6: up U = 2.2500 eV  F+E_penalty+E_count = -125888.56345168 eV  (n_scf = 10, accepted)
ramp step   7: up U = 3.0000 eV  F+E_penalty+E_count = -125884.97469394 eV  (n_scf = 10, accepted)
ramp step   8: up U = 3.0900 eV  F+E_penalty+E_count = -125884.54459663 eV  (n_scf = 8, accepted)

The routes to the ground state at that U, polymorph S16. Each is named for its start, which the run is free to leave. The fillings tried have the nominal charge's count of electrons, or one within an electron of it. Where none of them beat the state that the search began with, an element's lowest filling is that state's
route                          E (eV)         gap (eV)  moments (μB)
lowest of all                  -125884.57366  1.739     Re +0.40,+0.40,-0.40,-0.40
each element's lowest filling  -125884.5446   1.724     Re +0.00,-0.00,+0.00,-0.00
Our code's search              -125884.57366  1.739     Re +0.40,+0.40,-0.40,-0.40
U-ramping                      -125884.5446   1.724     Re +0.00,+0.00,+0.00,+0.00

The state that goes on, after relaxation of the cell and atoms in r²SCAN+U+D4, polymorph S16
state      atoms  volume (Å³ an atom)  space group  E (eV)        gap (eV)  moments (μB)
filling 1  32     33.464               P-62c        -125886.5025  1.742     Re +0.00,+0.00,-0.00,-0.00
The search's lowest state had opposed moments, which were turned parallel for this relaxation. The state that goes on has next to none, so it may lie above one that keeps them.

The lowest order after its own relaxation in r²SCAN+U+D4, polymorph S16
state         atoms  volume (Å³ an atom)  space group  E (eV)        gap (eV)  moments (μB)
lowest order  32     33.464               P-62c        -125886.5025  1.742     Re +0.00,+0.00,-0.00,-0.00

Our DFT code, high-frequency dielectric tensor by linear response in HSE06, polymorph S16, and the hybrid's share of exact exchange
  3.248   -0.000    0.000
 -0.000    3.248   -0.000
  0.000   -0.000    3.354
3 / trace = 3 / 9.850 = 0.305
Our DFT code warned that the k-mesh looks too coarse for this response.

On the structure relaxed in r2SCAN+EpsX+D4, polymorph S16 (32 atoms, P-62c, 32.943 Å³ an atom). The gaps are between the points of a coarse k-mesh, and so are upper limits
method and order              E (eV)         gap (eV)  net moment (μB)  moments (μB)
r2SCAN+EpsX+D4, lowest order  -125879.55986  3.368     0.0              Re +0.00,+0.00,-0.00,-0.00
HSE06+D4, lowest order        -125685.03982  2.205     0.0              Re +0.00,+0.00,-0.00,-0.00

Our DFT code, polymorph S16: the final runs once more, on the same structure and k-mesh, started with large moments
method          seeded Σ|m| (μB)  largest site moment (μB)  net moment (μB)  gap (eV)  E (eV)        above the earlier run (meV a cell)
r2SCAN+EpsX+D4  12.0              0.00                      0.00             3.368     -125879.5599  0
HSE06+D4        12.0              0.00                      0.00             2.205     -125685.0399  0

Starting structure, polymorph S2, as r²SCAN+rVV10 relaxed it
atoms  volume (Å³ an atom)
32     31.103

Our DFT code, linear response in r²SCAN+U, polymorph S2, in a first state, with U in = Re 4.0 eV, cell repeated 1×1×1
Crystal: 32 atoms, lattice volume = 995.307 Å³
Re (atom 28 and its equivalents): n₀ = 5.7599, χ₀ = -0.8036 eV⁻¹, χ = -0.2287 eV⁻¹, U = 3.079 eV
Re (atom 29 and its equivalents): n₀ = 5.7599, χ₀ = -0.8036 eV⁻¹, χ = -0.2286 eV⁻¹, U = 3.081 eV
Re (atom 30 and its equivalents): n₀ = 5.7639, χ₀ = -0.8031 eV⁻¹, χ = -0.2284 eV⁻¹, U = 3.085 eV
Re (atom 31 and its equivalents): n₀ = 5.7639, χ₀ = -0.8030 eV⁻¹, χ = -0.2285 eV⁻¹, U = 3.084 eV

Our DFT code, linear response in r²SCAN+U, polymorph S2, in the lowest state of the search below, with U in = Re 3.08 eV, cell repeated 1×1×1
Crystal: 32 atoms, lattice volume = 995.307 Å³
Re (atom 28 and its equivalents): n₀ = 5.7500, χ₀ = -0.8083 eV⁻¹, χ = -0.2289 eV⁻¹, U = 3.076 eV
Re (atom 29 and its equivalents): n₀ = 5.7499, χ₀ = -0.8082 eV⁻¹, χ = -0.2289 eV⁻¹, U = 3.076 eV
Re (atom 30 and its equivalents): n₀ = 5.7539, χ₀ = -0.8078 eV⁻¹, χ = -0.2287 eV⁻¹, U = 3.081 eV
Re (atom 31 and its equivalents): n₀ = 5.7539, χ₀ = -0.8076 eV⁻¹, χ = -0.2287 eV⁻¹, U = 3.080 eV

U by element, polymorph S2. The U used comes from the state before the last search, as the mean over that element's sites, and the last column is how far it moves when recalculated in that search's lowest state
element  U used (eV)  from             change (eV)
Re       3.08         linear response  0.0

Occupation-matrix control in r²SCAN+U, polymorph S2, Re with 3 electrons: 12 of 12 starts converged, and the lowest 12 end within 1 meV an ion of each other
above lowest (eV an ion)  gap (eV)  moments (μB)
0.0000                    1.61      Re |m| 0.00 to 0.00

Our DFT code, U-ramping in r²SCAN+U, polymorph S2 (some columns)
ramp step   1: up U = 0.0000 eV  F+E_penalty+E_count = -125899.30760235 eV  (n_scf = 20, accepted)
ramp step   2: up U = 0.2500 eV  F+E_penalty+E_count = -125898.10396866 eV  (n_scf = 9, accepted)
ramp step   3: up U = 0.5000 eV  F+E_penalty+E_count = -125896.90099264 eV  (n_scf = 9, accepted)
ramp step   4: up U = 1.0000 eV  F+E_penalty+E_count = -125894.49709668 eV  (n_scf = 10, accepted)
ramp step   5: up U = 1.5000 eV  F+E_penalty+E_count = -125892.09609201 eV  (n_scf = 10, accepted)
ramp step   6: up U = 2.2500 eV  F+E_penalty+E_count = -125888.50044584 eV  (n_scf = 11, accepted)
ramp step   7: up U = 3.0000 eV  F+E_penalty+E_count = -125884.91253021 eV  (n_scf = 11, accepted)
ramp step   8: up U = 3.0800 eV  F+E_penalty+E_count = -125884.53031236 eV  (n_scf = 8, accepted)

The routes to the ground state at that U, polymorph S2. Each is named for its start, which the run is free to leave. The fillings tried have the nominal charge's count of electrons, or one within an electron of it. Where none of them beat the state that the search began with, an element's lowest filling is that state's
route                          E (eV)         gap (eV)  moments (μB)
lowest of all                  -125884.54763  1.61      Re -0.36,+0.36,-0.34,+0.34
each element's lowest filling  -125884.53031  1.61      Re -0.00,+0.00,-0.00,+0.00
Our code's search              -125884.54763  1.61      Re -0.36,+0.36,-0.34,+0.34
U-ramping                      -125884.53031  1.61      Re -0.00,+0.00,+0.00,-0.00

The state that goes on, after relaxation of the cell and atoms in r²SCAN+U+D4, polymorph S2
state      atoms  volume (Å³ an atom)  space group  E (eV)         gap (eV)  moments (μB)
filling 1  32     31.84                Cm           -125886.62133  1.625     Re +0.00,-0.00,+0.00,-0.00
The search's lowest state had opposed moments, which were turned parallel for this relaxation. The state that goes on has next to none, so it may lie above one that keeps them.

The lowest order after its own relaxation in r²SCAN+U+D4, polymorph S2
state         atoms  volume (Å³ an atom)  space group  E (eV)         gap (eV)  moments (μB)
lowest order  32     31.84                Cm           -125886.62133  1.625     Re +0.00,-0.00,+0.00,-0.00

Our DFT code, high-frequency dielectric tensor by linear response in HSE06, polymorph S2, and the hybrid's share of exact exchange
  3.357    0.000    0.008
  0.000    3.558    0.010
  0.008    0.010    3.459
3 / trace = 3 / 10.374 = 0.289
Our DFT code warned that the k-mesh looks too coarse for this response.

On the structure relaxed in r2SCAN+EpsX+D4, polymorph S2 (32 atoms, Cm, 31.358 Å³ an atom). The gaps are between the points of a coarse k-mesh, and so are upper limits
method and order              E (eV)         gap (eV)  net moment (μB)  moments (μB)
r2SCAN+EpsX+D4, lowest order  -125880.74975  3.142     0.0              Re +0.00,-0.00,+0.00,-0.00
HSE06+D4, lowest order        -125685.19875  2.084     0.0              Re +0.00,-0.00,+0.00,-0.00

Our DFT code, polymorph S2: the final runs once more, on the same structure and k-mesh, started with large moments
method          seeded Σ|m| (μB)  largest site moment (μB)  net moment (μB)  gap (eV)  E (eV)        above the earlier run (meV a cell)
r2SCAN+EpsX+D4  12.0              0.00                      0.00             3.142     -125880.7497  0
HSE06+D4        12.0              0.00                      0.00             2.084     -125685.1988  0

Starting structure, polymorph S4, as r²SCAN+rVV10 relaxed it
atoms  volume (Å³ an atom)
32     31.216

Our DFT code, linear response in r²SCAN+U, polymorph S4, in a first state, with U in = Re 4.0 eV, cell repeated 1×1×1
Crystal: 32 atoms, lattice volume = 998.899 Å³
Re (atom 28 and its equivalents): n₀ = 5.7562, χ₀ = -0.8070 eV⁻¹, χ = -0.2289 eV⁻¹, U = 3.080 eV

Our DFT code, linear response in r²SCAN+U, polymorph S4, in the lowest state of the search below, with U in = Re 3.08 eV, cell repeated 1×1×1
Crystal: 32 atoms, lattice volume = 998.899 Å³
Re (atom 28 and its equivalents): n₀ = 5.7464, χ₀ = -0.8117 eV⁻¹, χ = -0.2291 eV⁻¹, U = 3.077 eV
Re (atom 29 and its equivalents): n₀ = 5.7464, χ₀ = -0.8117 eV⁻¹, χ = -0.2291 eV⁻¹, U = 3.077 eV

U by element, polymorph S4. The U used comes from the state before the last search, as the mean over that element's sites, and the last column is how far it moves when recalculated in that search's lowest state
element  U used (eV)  from             change (eV)
Re       3.08         linear response  0.0

Occupation-matrix control in r²SCAN+U, polymorph S4, Re with 3 electrons: 12 of 12 starts converged, and the lowest 12 end within 1 meV an ion of each other
above lowest (eV an ion)  gap (eV)  moments (μB)
0.0000                    1.56      Re |m| 0.00 to 0.00

Our DFT code, U-ramping in r²SCAN+U, polymorph S4 (some columns)
ramp step   1: up U = 0.0000 eV  F+E_penalty+E_count = -125899.29888721 eV  (n_scf = 22, accepted)
ramp step   2: up U = 0.2500 eV  F+E_penalty+E_count = -125898.09509642 eV  (n_scf = 9, accepted)
ramp step   3: up U = 0.5000 eV  F+E_penalty+E_count = -125896.89196441 eV  (n_scf = 8, accepted)
ramp step   4: up U = 1.0000 eV  F+E_penalty+E_count = -125894.48776020 eV  (n_scf = 10, accepted)
ramp step   5: up U = 1.5000 eV  F+E_penalty+E_count = -125892.08645314 eV  (n_scf = 10, accepted)
ramp step   6: up U = 2.2500 eV  F+E_penalty+E_count = -125888.49036692 eV  (n_scf = 10, accepted)
ramp step   7: up U = 3.0000 eV  F+E_penalty+E_count = -125884.90203155 eV  (n_scf = 10, accepted)
ramp step   8: up U = 3.0800 eV  F+E_penalty+E_count = -125884.51977032 eV  (n_scf = 8, accepted)

The routes to the ground state at that U, polymorph S4. Each is named for its start, which the run is free to leave. The fillings tried have the nominal charge's count of electrons, or one within an electron of it. Where none of them beat the state that the search began with, an element's lowest filling is that state's
route                          E (eV)         gap (eV)  moments (μB)
lowest of all                  -125884.54592  1.577     Re +0.39,-0.39,+0.39,-0.39
each element's lowest filling  -125884.51977  1.557     Re +0.00,+0.00,+0.00,+0.00
Our code's search              -125884.54592  1.577     Re +0.39,-0.39,+0.39,-0.39
U-ramping                      -125884.51977  1.557     Re -0.00,-0.00,-0.00,-0.00
